# A pull to the peak of the stress for F1-1: La2GaCu10Si5Sb6

Its self-consistent runs, the preliminary ones and those for corrections included. Energies and band edges depend on the cutoff and k-points, and different programs and functionals share no zero
| Program | Functional | Cutoff (eV) | Cell | Å³/atom | k-points | Energy (eV) | Pressure (GPa) | Largest force (eV/Å) |
| --- | --- | --- | --- | --- | --- | --- | --- | --- |
| Our DFT code | r2scan+rvv10 | 500 | La2Cu10Ga1Si5Sb6 | 18.125 | 33 | −124796.85228 | −0.003 | 0.0042 |
| Our DFT code | r2scan+rvv10 | 500 | La2Cu10Ga1Si5Sb6 | 18.125 | 67 | −124796.86038 | −0.000 | 0.0315 |
| Our DFT code | r2scan+rvv10 | 500 | La2Cu10Ga1Si5Sb6 | 18.204 | 60 | −124796.84481 | −0.361 | 0.0019 |
| Our DFT code | r2scan+rvv10 | 500 | La2Cu10Ga1Si5Sb6 | 18.405 | 60 | −124796.81521 | −1.376 | 0.0014 |
| Our DFT code | r2scan+rvv10 | 500 | La2Cu10Ga1Si5Sb6 | 18.365 | 60 | −124796.82861 | −1.118 | 0.0019 |
| Our DFT code | r2scan+rvv10 | 500 | La2Cu10Ga1Si5Sb6 | 18.203 | 60 | −124796.83718 | −0.341 | 0.0022 |
| Our DFT code | r2scan+rvv10 | 500 | La2Cu10Ga1Si5Sb6 | 18.194 | 60 | −124796.84575 | −0.296 | 0.0011 |
| Our DFT code | r2scan+rvv10 | 500 | La2Cu10Ga1Si5Sb6 | 18.195 | 60 | −124796.84577 | −0.305 | 0.0020 |
| Our DFT code | r2scan+rvv10 | 500 | La2Cu10Ga1Si5Sb6 | 18.395 | 60 | −124796.65079 | −0.933 | 0.0006 |
| Our DFT code | r2scan+rvv10 | 500 | La2Cu10Ga1Si5Sb6 | 18.455 | 60 | −124796.65801 | −1.261 | 0.0014 |
| Our DFT code | r2scan+rvv10 | 500 | La2Cu10Ga1Si5Sb6 | 18.450 | 60 | −124796.65817 | −1.242 | 0.0007 |
| Our DFT code | r2scan+rvv10 | 500 | La2Cu10Ga1Si5Sb6 | 18.768 | 60 | −124796.09955 | −2.017 | 0.0115 |
| Our DFT code | r2scan+rvv10 | 500 | La2Cu10Ga1Si5Sb6 | 18.808 | 60 | −124796.10048 | −2.204 | 0.0029 |
| Our DFT code | r2scan+rvv10 | 500 | La2Cu10Ga1Si5Sb6 | 19.143 | 60 | −124795.31868 | −2.692 | 0.0038 |
| Our DFT code | r2scan+rvv10 | 500 | La2Cu10Ga1Si5Sb6 | 19.161 | 60 | −124795.31893 | −2.779 | 0.0074 |
| Our DFT code | r2scan+rvv10 | 500 | La2Cu10Ga1Si5Sb6 | 19.492 | 60 | −124794.43081 | −2.806 | 0.0053 |
| Our DFT code | r2scan+rvv10 | 500 | La2Cu10Ga1Si5Sb6 | 19.528 | 60 | −124794.43492 | −2.894 | 0.0056 |
| Our DFT code | r2scan+rvv10 | 500 | La2Cu10Ga1Si5Sb6 | 19.558 | 60 | −124794.43783 | −2.970 | 0.0033 |
| Our DFT code | r2scan+rvv10 | 500 | La2Cu10Ga1Si5Sb6 | 19.934 | 60 | −124793.59010 | −2.552 | 0.0104 |
| Our DFT code | r2scan+rvv10 | 500 | La2Cu10Ga1Si5Sb6 | 19.992 | 60 | −124793.62188 | −2.520 | 0.0056 |
| Our DFT code | r2scan+rvv10 | 500 | La2Cu10Ga1Si5Sb6 | 19.990 | 60 | −124793.62719 | −2.473 | 0.0044 |
| Our DFT code | r2scan+rvv10 | 500 | La2Cu10Ga1Si5Sb6 | 19.362 | 60 | −124794.88277 | −2.932 | 0.0062 |
| Our DFT code | r2scan+rvv10 | 500 | La2Cu10Ga1Si5Sb6 | 19.779 | 60 | −124794.00852 | −2.899 | 0.0042 |
| Our DFT code | r2scan+rvv10 | 500 | La2Cu10Ga1Si5Sb6 | 19.749 | 60 | −124794.00805 | −2.839 | 0.0062 |
| Our DFT code | r2scan+rvv10 | 500 | La2Cu10Ga1Si5Sb6 | 19.654 | 60 | −124794.21986 | −2.941 | 0.0061 |
